# Phonons of S22 in DFT: Zn4HI7

Calculated with VASP (r²SCAN+rVV10) and phonopy.

## The displacements

| Run | Atom | Displacement (Å) | Energy above the undisplaced cell (meV) | Restoring force over displacement (eV/Å²) | Electronic steps |
| --- | --- | --- | --- | --- | --- |
| 1 | H 1 | −0.0122 −0.0158 −0.0000 | 0.68 | 4.677 | 16 |
| 2 | H 1 | −0.0158 0.0122 −0.0000 | −0.25 | 2.665 | 20 |
| 3 | H 1 | 0.0041 0.0053 −0.0188 | 2.00 | 10.068 | 17 |
| 4 | Zn 5 | −0.0122 −0.0158 −0.0000 | 1.35 | 6.430 | 40 |
| 5 | Zn 5 | −0.0158 0.0122 −0.0000 | 1.03 | 5.798 | 19 |
| 6 | Zn 5 | 0.0041 0.0053 −0.0188 | 1.21 | 7.246 | 34 |
| 7 | Zn 7 | −0.0122 −0.0158 −0.0000 | 1.05 | 5.683 | 19 |
| 8 | Zn 7 | −0.0158 0.0122 −0.0000 | 1.08 | 5.751 | 46 |
| 9 | Zn 7 | 0.0041 0.0053 −0.0188 | 2.05 | 8.593 | 27 |
| 10 | Zn 9 | −0.0122 −0.0158 −0.0000 | 1.06 | 4.760 | 29 |
| 11 | Zn 9 | −0.0158 0.0122 −0.0000 | 1.21 | 5.464 | 19 |
| 12 | Zn 9 | 0.0041 0.0053 −0.0188 | 1.24 | 6.026 | 15 |
| 13 | Zn 11 | −0.0122 −0.0158 −0.0000 | 1.13 | 4.772 | 66 |
| 14 | Zn 11 | −0.0158 0.0122 −0.0000 | 1.18 | 6.755 | 37 |
| 15 | Zn 11 | 0.0041 0.0053 −0.0188 | 1.23 | 6.010 | 22 |
| 16 | I 21 | −0.0122 −0.0158 −0.0000 | 0.92 | 3.431 | 28 |
| 17 | I 21 | −0.0158 0.0122 −0.0000 | 1.18 | 4.142 | 36 |
| 18 | I 21 | 0.0041 0.0053 −0.0188 | 0.67 | 5.493 | 17 |
| 19 | I 23 | −0.0122 −0.0158 −0.0000 | 0.57 | 3.111 | 19 |
| 20 | I 23 | −0.0158 0.0122 −0.0000 | 1.10 | 5.182 | 38 |
| 21 | I 23 | 0.0041 0.0053 −0.0188 | 0.80 | 3.589 | 18 |
| 22 | I 25 | −0.0122 −0.0158 −0.0000 | 0.92 | 4.786 | 32 |
| 23 | I 25 | −0.0158 0.0122 −0.0000 | 0.80 | 5.708 | 15 |
| 24 | I 25 | 0.0041 0.0053 −0.0188 | 0.28 | 1.511 | 20 |
| 25 | I 29 | −0.0122 −0.0158 −0.0000 | 0.37 | 5.520 | 16 |
| 26 | I 29 | −0.0158 0.0122 −0.0000 | 0.54 | 3.904 | 25 |
| 27 | I 29 | 0.0041 0.0053 −0.0188 | 0.60 | 4.210 | 25 |
| 28 | I 31 | −0.0122 −0.0158 −0.0000 | 0.54 | 3.111 | 52 |
| 29 | I 31 | −0.0158 0.0122 −0.0000 | 0.94 | 5.098 | 21 |
| 30 | I 31 | 0.0041 0.0053 −0.0188 | 0.62 | 3.612 | 22 |
| 31 | I 33 | −0.0122 −0.0158 −0.0000 | 0.91 | 3.416 | 18 |
| 32 | I 33 | −0.0158 0.0122 −0.0000 | 0.39 | 4.207 | 20 |
| 33 | I 33 | 0.0041 0.0053 −0.0188 | 0.73 | 5.546 | 16 |
| 34 | I 35 | −0.0122 −0.0158 −0.0000 | 1.74 | 5.862 | 18 |
| 35 | I 35 | −0.0158 0.0122 −0.0000 | 0.55 | 3.913 | 15 |
| 36 | I 35 | 0.0041 0.0053 −0.0188 | 1.01 | 4.054 | 42 |
| 37 | H 1 | 0.0122 0.0158 0.0000 | 0.92 | 4.656 | 18 |
| 38 | H 1 | 0.0158 −0.0122 0.0000 | 1.18 | 2.777 | 15 |
| 39 | H 1 | −0.0041 −0.0053 0.0188 | 2.00 | 10.060 | 22 |
| 40 | Zn 5 | 0.0122 0.0158 0.0000 | 1.06 | 5.673 | 65 |
| 41 | Zn 5 | 0.0158 −0.0122 0.0000 | 1.26 | 5.454 | 32 |
| 42 | Zn 5 | −0.0041 −0.0053 0.0188 | 2.04 | 8.647 | 21 |
| 43 | Zn 7 | 0.0122 0.0158 0.0000 | 1.35 | 6.399 | 33 |
| 44 | Zn 7 | 0.0158 −0.0122 0.0000 | 1.15 | 5.480 | 55 |
| 45 | Zn 7 | −0.0041 −0.0053 0.0188 | 1.21 | 7.338 | 33 |
| 46 | Zn 9 | 0.0122 0.0158 0.0000 | 0.93 | 5.490 | 16 |
| 47 | Zn 9 | 0.0158 −0.0122 0.0000 | 1.22 | 6.740 | 21 |
| 48 | Zn 9 | −0.0041 −0.0053 0.0188 | 0.77 | 4.965 | 17 |
| 49 | Zn 11 | 0.0122 0.0158 0.0000 | 0.92 | 5.299 | 29 |
| 50 | Zn 11 | 0.0158 −0.0122 0.0000 | 1.20 | 5.484 | 23 |
| 51 | Zn 11 | −0.0041 −0.0053 0.0188 | 1.03 | 5.018 | 29 |
| 52 | I 21 | 0.0122 0.0158 0.0000 | 0.23 | 3.379 | 17 |
| 53 | I 21 | 0.0158 −0.0122 0.0000 | 0.40 | 4.188 | 27 |
| 54 | I 21 | −0.0041 −0.0053 0.0188 | −0.48 | 5.090 | 35 |
| 55 | I 23 | 0.0122 0.0158 0.0000 | 0.64 | 3.034 | 29 |
| 56 | I 23 | 0.0158 −0.0122 0.0000 | 0.96 | 5.096 | 20 |
| 57 | I 23 | −0.0041 −0.0053 0.0188 | 0.57 | 3.527 | 17 |
| 58 | I 25 | 0.0122 0.0158 0.0000 | 0.88 | 4.767 | 20 |
| 59 | I 25 | 0.0158 −0.0122 0.0000 | 1.09 | 5.375 | 18 |
| 60 | I 25 | −0.0041 −0.0053 0.0188 | 0.27 | 1.507 | 23 |
| 61 | I 29 | 0.0122 0.0158 0.0000 | 1.87 | 5.771 | 16 |
| 62 | I 29 | 0.0158 −0.0122 0.0000 | 0.97 | 3.940 | 25 |
| 63 | I 29 | −0.0041 −0.0053 0.0188 | 0.98 | 4.044 | 35 |
| 64 | I 31 | 0.0122 0.0158 0.0000 | 0.65 | 3.047 | 33 |
| 65 | I 31 | 0.0158 −0.0122 0.0000 | 1.08 | 5.189 | 16 |
| 66 | I 31 | −0.0041 −0.0053 0.0188 | 0.53 | 3.527 | 25 |
| 67 | I 33 | 0.0122 0.0158 0.0000 | 0.44 | 3.407 | 26 |
| 68 | I 33 | 0.0158 −0.0122 0.0000 | 1.05 | 4.120 | 16 |
| 69 | I 33 | −0.0041 −0.0053 0.0188 | 1.40 | 5.309 | 19 |
| 70 | I 35 | 0.0122 0.0158 0.0000 | 0.37 | 5.519 | 27 |
| 71 | I 35 | 0.0158 −0.0122 0.0000 | 0.98 | 3.936 | 27 |
| 72 | I 35 | −0.0041 −0.0053 0.0188 | 0.62 | 4.226 | 27 |

## The run that the report quotes

```
DAV:  11    -0.858247366499E+03    0.55089E-04   -0.14824E-04   736   0.217E-01    0.580E-02
DAV:  12    -0.858247325166E+03    0.41333E-04   -0.96239E-05   648   0.342E-01    0.253E-02
DAV:  13    -0.858247333622E+03   -0.84562E-05   -0.39218E-05   504   0.994E-02    0.337E-02
DAV:  14    -0.858247326615E+03    0.70073E-05   -0.51561E-06   432   0.313E-02    0.290E-02
DAV:  15    -0.858247312965E+03    0.13649E-04   -0.15701E-05   400   0.634E-02    0.114E-02
DAV:  16    -0.858247311493E+03    0.14723E-05   -0.14963E-06   288   0.365E-02    0.803E-03
DAV:  17    -0.858247311353E+03    0.13984E-06   -0.29234E-06   392   0.192E-02
   1 F= -.85824731E+03 E0= -.85824731E+03  d E =-.279984E-19
```

```
  FREE ENERGIE OF THE ION-ELECTRON SYSTEM (eV)
  ---------------------------------------------------
  free  energy   TOTEN  =      -858.24731135 eV

  energy  without entropy=     -858.24731135  energy(sigma->0) =     -858.24731135
 POSITION                                       TOTAL-FORCE (eV/Angst)
 -----------------------------------------------------------------------------------
     -3.53860      0.63651     -9.50476        -0.098810     -0.082178      0.168995
     -5.62501      8.63472     -9.47935        -0.025353      0.019649      0.000149
    -10.23555      2.96412     -3.16657         0.025728     -0.019334     -0.000491
     -8.15326     -5.03941     -3.17314         0.025682     -0.019431     -0.000522
     -3.44286      1.76581    -10.68324         0.002938      0.072415     -0.082124
    -11.71283      1.78145    -10.69026        -0.002691      0.006471     -0.014249
     -4.61662      0.25104     -8.28883         0.047821      0.019958     -0.047907
     -6.69891      8.25457     -8.28226        -0.007353      0.000142      0.013544
    -14.69073      2.07494     -1.87655         0.008009      0.002167      0.004214
     -6.42077      2.05931     -1.86952         0.007988      0.001864      0.004450
     -3.29031     -3.90459     -8.19591         0.000431      0.004635      0.001673
     -5.37260      4.09894     -8.18934         0.001284      0.010167      0.000054
      0.91247      1.52037    -10.77595        -0.010690     -0.002851     -0.005689
     -7.35750      1.53600    -10.78297        -0.005495     -0.000659     -0.007267
     -9.16165      3.34427     -4.36366         0.006577     -0.000454     -0.013971
     -7.07936     -4.65925     -4.37023         0.007001     -0.000420     -0.013717
    -10.48796      7.49990     -4.45658        -0.000425     -0.007490     -0.003097
     -8.40567     -0.50363     -4.46315        -0.000751     -0.007643     -0.002904
    -10.33540      1.82950     -1.96926         0.002392     -0.007272      0.013972
     -2.06543      1.81387     -1.96223         0.002448     -0.006836      0.014121
     -6.34310     -5.92246     -0.19994         0.021250     -0.000801     -0.006911
     -8.42539      2.08107     -0.19337         0.021271     -0.000904     -0.006708
     -3.60822     -1.68558     -6.82778         0.003428      0.005217      0.004071
     -5.69051      6.31794     -6.82121         0.002575     -0.003217      0.011957
     -6.17150     -0.18427     -3.16588        -0.005767      0.004506     -0.000574
    -14.44147     -0.16864     -3.17290        -0.006122      0.004546     -0.000831
    -10.17004      5.28090     -5.82471        -0.002532      0.002985     -0.011357
     -8.08775     -2.72263     -5.83128        -0.002437      0.002579     -0.011525
     -2.18347     -0.65268     -2.84245        -0.035119     -0.027288     -0.023085
    -10.45344     -0.63705     -2.84947        -0.035825     -0.026806     -0.023291
    -12.46264      2.32212     -0.50846        -0.003420      0.001230      0.010889
     -4.19268      2.30649     -0.50143        -0.003456      0.001235      0.010911
    -13.12054      2.17898     -6.52001        -0.006363      0.021536     -0.006339
     -4.85057      2.16335     -6.51299        -0.001647      0.015450     -0.013500
     -4.72060     -3.92843     -3.49028         0.017035      0.041521      0.022171
     -6.80289      4.07509     -3.48372         0.017681      0.041381      0.021788
     -1.31562      1.27320    -12.14404         0.011450      0.001761     -0.018211
     -9.58559      1.28883    -12.15106         0.003397     -0.001202     -0.010536
     -0.65773      1.41634     -6.13248         0.006286     -0.020516      0.006403
     -8.92770      1.43197     -6.13950         0.006100     -0.020231      0.006338
    -11.59479      4.24800     -9.81005         0.035282      0.027633      0.023234
     -3.32483      4.23236     -9.80302         0.034513      0.032422      0.022049
     -9.05767      7.52375     -9.16221        -0.017044     -0.041316     -0.022235
     -6.97538     -0.47978     -9.16878        -0.011793     -0.040867     -0.023159
     -7.60677      3.77958     -9.48661         0.005759     -0.004927      0.001155
      0.66320      3.76395     -9.47959         0.006780     -0.003905      0.001499
     -7.43517      9.51777    -12.45256        -0.020649      0.001025      0.006849
     -5.35288      1.51425    -12.45912        -0.027362      0.004053     -0.000288
 -----------------------------------------------------------------------------------
    total drift:                                0.000263      0.000280     -0.000356
```

## Frequencies at the wave vectors that the supercell holds, in THz

These are from before the later check of the soft modes' tests.

(0.500, 0.500, 0.000): 0.64 0.81 0.84 0.95 0.96 0.97 1.03 1.15 1.21 1.22 1.27 1.31 1.35 1.36 1.38 1.44 1.45 1.53 1.58 1.62 1.67 1.71 1.76 1.82 1.86 1.87 1.94 1.97 2.04 2.09 2.10 2.13 2.26 2.27 2.30 2.32 2.60 2.71 3.56 3.56 3.72 3.75 4.25 4.29 4.75 4.76 4.82 4.83 4.97 5.01 5.03 5.03 5.16 5.17 5.23 5.30 5.32 5.34 5.45 5.52 5.56 5.63 5.65 5.77 5.85 6.06 13.79 14.00 25.97 26.13 51.96 52.02

Further known sources of error: the form of the fit or interpolation; the electrons' incomplete convergence.
